# Searches of neighbouring compositions: Sc2Ti3Si3H30

DFT here is VASP in r²SCAN+rVV10. “The potential” is a learned interatomic potential.

ScTi2Si2H19, as DFT relaxed it:
P1; a 4.360, b 4.541, c 25.610, α 85.4, β 88.9, γ 89.2
Sc 0.900 0.719 0.401
Sc 0.879 0.634 0.589
Ti 0.889 0.177 0.490
Ti 0.390 0.677 0.489
Ti 0.379 0.138 0.578
Ti 0.403 0.220 0.401
Si 0.285 0.006 0.750
Si 0.111 0.186 0.158
Si 0.878 0.273 0.340
Si 0.767 0.614 0.873
H 0.910 0.877 0.046
H 0.318 0.009 0.126
H 0.916 0.264 0.283
H 0.946 0.036 0.747
H 0.908 0.491 0.826
H 0.637 0.442 0.447
H 0.154 0.954 0.447
H 0.631 0.901 0.533
H 0.917 0.519 0.675
H 0.651 0.946 0.619
H 0.813 0.656 0.675
H 0.637 0.955 0.447
H 0.192 0.495 0.351
H 0.373 0.691 0.747
H 0.426 0.186 0.705
H 0.905 0.985 0.190
H 0.925 0.392 0.123
H 0.395 0.744 0.268
H 0.493 0.849 0.251
H 0.890 0.458 0.921
H 0.838 0.933 0.872
H 0.794 0.992 0.038
H 0.440 0.516 0.034
H 0.302 0.933 0.958
H 0.391 0.064 0.947
H 0.204 0.850 0.618
H 0.638 0.404 0.533
H 0.148 0.019 0.353
H 0.297 0.356 0.192
H 0.150 0.440 0.447
H 0.624 0.993 0.352
H 0.541 0.398 0.616
H 0.139 0.415 0.533
H 0.130 0.911 0.533
H 0.098 0.293 0.619
H 0.431 0.575 0.872
H 0.388 0.108 0.800
H 0.322 0.404 0.029
Sc has 7 or 10 H at 1.92–2.23 Å; Ti has 7 or 8 H at 1.76–1.96 Å; Si has 4 H at 1.48–1.75 Å; H–H contacts of 0.74–0.76 Å; Ti–Si contacts of 2.57 Å.

The relaxation of ScTi2Si2H19 on the coarser k-mesh, printed by the script:
step   energy/eV  volume/Å³  force/(eV/Å)  pressure/GPa  cycles
   1  -259.38552     509.36        0.2211         0.192      17
   2  -259.38215     500.23        0.2253          0.48      12
   3  -259.40663    505.402        0.0279        -0.042      12

VASP's OSZICAR for ScTi2Si2H19, on the final 8×7×2 k-mesh:
       N       E                     dE             d eps       ncg     rms          rms(c)
DAV:   1    -0.263248097480E+03   -0.26325E+03   -0.16658E+01 23256   0.201E+01    0.149E+01
DAV:   2    -0.285687539757E+03   -0.22439E+02   -0.15488E+02 24616   0.718E+01    0.266E+01
DAV:   3    -0.263554920355E+03    0.22133E+02   -0.50094E+01 23164   0.419E+01    0.147E+01
DAV:   4    -0.260936339182E+03    0.26186E+01   -0.78417E+00 23584   0.156E+01    0.890E+00
DAV:   5    -0.260258573199E+03    0.67777E+00   -0.12736E+00 24300   0.693E+00    0.689E+00
DAV:   6    -0.259878859983E+03    0.37971E+00   -0.28127E-01 23696   0.319E+00    0.557E+00
DAV:   7    -0.259364991728E+03    0.51387E+00   -0.92420E-01 24384   0.638E+00    0.152E+00
DAV:   8    -0.259398954593E+03   -0.33963E-01   -0.23564E-01 22968   0.254E+00    0.685E-01
DAV:   9    -0.259399498876E+03   -0.54428E-03   -0.30569E-02 23400   0.172E+00    0.419E-01
DAV:  10    -0.259396662660E+03    0.28362E-02   -0.11020E-02 23528   0.958E-01    0.218E-01
DAV:  11    -0.259396594604E+03    0.68057E-04   -0.42271E-03 22672   0.523E-01    0.143E-01
DAV:  12    -0.259396201513E+03    0.39309E-03   -0.11525E-03 23744   0.222E-01    0.488E-02
DAV:  13    -0.259396179113E+03    0.22400E-04   -0.26268E-04 22848   0.983E-02    0.312E-02
DAV:  14    -0.259396156466E+03    0.22647E-04   -0.12154E-04 20888   0.834E-02    0.177E-02
DAV:  15    -0.259396152066E+03    0.43998E-05   -0.53309E-05 16552   0.436E-02
   1 F= -.25939615E+03 E0= -.25937746E+03  d E =-.373758E-01

ScTiSi2H15, as DFT relaxed it:
P1; a 5.302, b 6.298, c 12.856, α 90.8, β 101.9, γ 92.3
Sc 0.284 0.888 0.479
Sc 0.306 0.391 0.520
Ti 0.796 0.118 0.483
Ti 0.815 0.621 0.518
Si 0.574 0.197 0.948
Si 0.664 0.531 0.694
Si 0.466 0.020 0.306
Si 0.999 0.722 0.050
H 0.141 0.566 0.122
H 0.332 0.201 0.248
H 0.399 0.394 0.677
H 0.547 0.998 0.883
H 0.633 0.377 0.453
H 0.887 0.855 0.432
H 0.958 0.361 0.567
H 0.677 0.881 0.547
H 0.991 0.987 0.807
H 0.654 0.478 0.200
H 0.487 0.156 0.049
H 0.593 0.712 0.756
H 0.548 0.876 0.228
H 0.719 0.664 0.026
H 0.082 0.035 0.576
H 0.011 0.536 0.424
H 0.464 0.630 0.449
H 0.175 0.664 0.573
H 0.100 0.158 0.428
H 0.513 0.134 0.551
H 0.039 0.937 0.101
H 0.219 0.881 0.322
H 0.824 0.387 0.768
H 0.416 0.362 0.888
H 0.771 0.482 0.243
H 0.759 0.139 0.344
H 0.917 0.652 0.657
H 0.041 0.032 0.762
H 0.850 0.270 0.973
H 0.096 0.725 0.949
Sc has 8 H at 1.98–2.09 Å; Ti has 8 H at 1.77–1.92 Å; Si has 4 H at 1.48–1.67 Å; H–H contacts of 0.75 Å.

The relaxation of ScTiSi2H15 on the coarser k-mesh, printed by the script:
step   energy/eV  volume/Å³  force/(eV/Å)  pressure/GPa  cycles
   1  -199.88712     419.99         0.135         0.434      12
   2  -199.87554    411.778        0.1505         0.699       9
   3  -199.91229     422.32        0.0757        -0.104      10
   4  -199.91498    421.501        0.0543        -0.161      10
   5  -199.91751    419.684        0.0204        -0.098      10

VASP's OSZICAR for ScTiSi2H15, on the final 5×4×2 k-mesh:
       N       E                     dE             d eps       ncg     rms          rms(c)
DAV:   1    -0.200018068554E+03   -0.20002E+03   -0.23501E+00  6168   0.122E+01    0.339E+00
DAV:   2    -0.199958242742E+03    0.59826E-01   -0.61861E-01  6696   0.674E+00    0.261E+00
DAV:   3    -0.199949542185E+03    0.87006E-02   -0.12714E-01  6760   0.390E+00    0.193E+00
DAV:   4    -0.199935618830E+03    0.13923E-01   -0.55340E-02  6832   0.259E+00    0.713E-01
DAV:   5    -0.199931867989E+03    0.37508E-02   -0.23828E-02  6672   0.152E+00    0.293E-01
DAV:   6    -0.199930270665E+03    0.15973E-02   -0.68848E-03  6720   0.716E-01    0.117E-01
DAV:   7    -0.199929215907E+03    0.10548E-02   -0.86572E-04  6840   0.263E-01    0.545E-02
DAV:   8    -0.199929065029E+03    0.15088E-03   -0.82353E-04  6344   0.132E-01    0.280E-02
DAV:   9    -0.199928909415E+03    0.15561E-03   -0.10701E-04  6440   0.107E-01    0.223E-02
DAV:  10    -0.199928918421E+03   -0.90063E-05   -0.28232E-04  5440   0.677E-02    0.134E-02
DAV:  11    -0.199928926878E+03   -0.84570E-05   -0.55675E-05  5320   0.414E-02
   1 F= -.19992893E+03 E0= -.19992893E+03  d E =-.112115E-12

TiH2, as DFT relaxed it:
I4/mmm; a 3.187, b 3.187, c 4.167, α 90.0, β 90.0, γ 90.0
Ti 2a 0.000 0.000 0.000
H 4d 0.500 0.000 0.250
Ti has 8 H at 1.90 Å.

The relaxation of TiH2 on the coarser k-mesh, printed by the script:
step  energy/eV  volume/Å³  force/(eV/Å)  pressure/GPa  cycles
   1  -23.42497      21.57             0        -2.792       7
   2  -23.42082     20.906             0         1.291       8
   3  -23.42722     21.002             0         1.273       8
   4  -23.42872     21.159             0        -0.026       8

VASP's OSZICAR for TiH2, on the final 13×13×15 k-mesh:
       N       E                     dE             d eps       ncg     rms          rms(c)
DAV:   1    -0.234324382574E+02   -0.23432E+02   -0.23326E-01 41348   0.600E+00    0.445E-01
DAV:   2    -0.234315134274E+02    0.92483E-03   -0.40146E-03 43944   0.145E+00    0.192E-01
DAV:   3    -0.234318107634E+02   -0.29734E-03   -0.46030E-04 42288   0.194E-01    0.101E-01
DAV:   4    -0.234320189761E+02   -0.20821E-03   -0.21056E-04 42688   0.139E-01    0.143E-02
DAV:   5    -0.234320236607E+02   -0.46846E-05   -0.79517E-06 43096   0.446E-02    0.567E-03
DAV:   6    -0.234320244708E+02   -0.81005E-06   -0.42416E-07 24936   0.128E-02
   1 F= -.23432024E+02 E0= -.23429687E+02  d E =-.467545E-02

H, as DFT relaxed it:
I4/mmm; a 3.337, b 3.337, c 4.481, α 90.0, β 90.0, γ 90.0
H 4e 0.000 0.000 0.917
H–H contacts of 0.74 Å.

The relaxation of H on the coarser k-mesh, printed by the script:
step  energy/eV  volume/Å³  force/(eV/Å)  pressure/GPa  cycles
   1   -6.82535      23.56        0.0418        -0.071       6
   2   -6.82517     23.091        0.0496        -0.036       6
   3   -6.82555     24.623        0.0082        -0.163       8
   4   -6.82559     25.058        0.0033        -0.183      10
   5   -6.82563     25.383        0.0002        -0.197       8
   6   -6.82574     25.602        0.0082        -0.185       7
   7   -6.82579     25.501             0          -0.2       7
   8   -6.82585     25.142        0.0129        -0.216       7
   9   -6.82586     24.956        0.0004         -0.19       6

VASP's OSZICAR for H, on the final 12×12×14 k-mesh:
       N       E                     dE             d eps       ncg     rms          rms(c)
DAV:   1    -0.682567062122E+01   -0.68257E+01   -0.37428E-02 14716   0.824E-01    0.790E-02
DAV:   2    -0.682577607924E+01   -0.10546E-03   -0.33707E-04 18918   0.681E-02    0.543E-02
DAV:   3    -0.682588349948E+01   -0.10742E-03   -0.19390E-04 15118   0.629E-02    0.107E-02
DAV:   4    -0.682587500511E+01    0.84944E-05   -0.16418E-05 15070   0.179E-02    0.649E-03
DAV:   5    -0.682587942151E+01   -0.44164E-05   -0.47685E-06 16522   0.105E-02    0.102E-03
DAV:   6    -0.682587900385E+01    0.41766E-06   -0.10377E-07 16858   0.145E-03
   1 F= -.68258790E+01 E0= -.68258790E+01  d E =-.757493E-16

The lowest states of the two searches for ScTi2Si2H19, in the potential:
group  atoms  Å³/atom  meV/atom
P1        48    10.61       0.0
P1        48    10.73       0.3
P1        48    10.59       4.3
P1        48    10.61       4.3
P1        48    10.69       4.6
P1        48    10.82       4.8
P1        48    10.50      10.5
P1        48    10.52      10.5
P1        48    10.49      10.8
P1        48    10.52      10.9
P1        48    10.57      18.9
P1        48    10.98      21.6

The lowest of them:
P1; a 4.364, b 4.524, c 25.887, α 85.5, β 88.8, γ 89.5
Sc 0.899 0.718 0.401
Sc 0.879 0.633 0.588
Ti 0.890 0.177 0.490
Ti 0.390 0.677 0.489
Ti 0.379 0.137 0.577
Ti 0.403 0.221 0.401
Si 0.286 0.007 0.750
Si 0.110 0.188 0.158
Si 0.877 0.272 0.341
Si 0.767 0.613 0.873
H 0.910 0.875 0.046
H 0.315 0.010 0.126
H 0.916 0.267 0.284
H 0.949 0.035 0.748
H 0.908 0.492 0.827
H 0.638 0.441 0.447
H 0.153 0.953 0.447
H 0.633 0.901 0.532
H 0.916 0.521 0.675
H 0.651 0.945 0.617
H 0.812 0.657 0.675
H 0.637 0.955 0.447
H 0.189 0.497 0.352
H 0.374 0.692 0.747
H 0.426 0.187 0.706
H 0.904 0.988 0.190
H 0.926 0.394 0.124
H 0.399 0.742 0.267
H 0.499 0.847 0.251
H 0.888 0.456 0.920
H 0.837 0.932 0.872
H 0.795 0.991 0.038
H 0.442 0.515 0.034
H 0.300 0.934 0.959
H 0.389 0.066 0.948
H 0.200 0.852 0.617
H 0.640 0.406 0.532
H 0.144 0.019 0.354
H 0.296 0.358 0.192
H 0.151 0.441 0.447
H 0.624 0.987 0.353
H 0.548 0.391 0.616
H 0.137 0.414 0.532
H 0.130 0.910 0.532
H 0.099 0.295 0.617
H 0.432 0.573 0.872
H 0.389 0.110 0.799
H 0.323 0.402 0.030
Sc has 7 or 10 H at 1.92–2.28 Å; Ti has 7 or 8 H at 1.76–1.97 Å; Si has 4 H at 1.47–1.75 Å; H–H contacts of 0.74–0.76 Å; Ti–Si contacts of 2.56 Å.

The lowest states of the two searches for ScTiSiH11, in the potential:
group  atoms  Å³/atom  meV/atom
P-1       28     9.95       0.0
P1        56     9.78       0.9
P1        56    10.10       0.9
P1        28     9.86       2.1
P1        28     9.07       3.1
P1        28     9.12       3.3
P1        28     9.79       6.7
P1        28    10.30       7.0
P1        56    10.21       7.7
P1        28    10.02       7.8
P1        28     9.97       7.8
P1        56    10.05       8.3

The lowest of them:
P1; a 4.563, b 4.710, c 13.100, α 83.1, β 89.2, γ 85.6
Sc 0.487 0.030 0.706
Sc 0.515 0.554 0.906
Ti 0.950 0.994 0.878
Ti 0.052 0.590 0.734
Si 0.480 0.251 0.149
Si 0.524 0.333 0.464
H 0.768 0.311 0.789
H 0.991 0.615 0.870
H 0.570 0.956 0.856
H 0.235 0.841 0.969
H 0.234 0.274 0.823
H 0.012 0.840 0.326
H 0.249 0.195 0.454
H 0.767 0.744 0.643
H 0.773 0.774 0.980
H 0.679 0.211 0.561
H 0.990 0.747 0.285
H 0.475 0.645 0.462
H 0.206 0.346 0.644
H 0.011 0.969 0.742
H 0.432 0.628 0.757
H 0.730 0.260 0.381
H 0.526 0.939 0.149
H 0.276 0.324 0.232
H 0.229 0.810 0.632
H 0.325 0.378 0.052
H 0.757 0.387 0.158
H 0.795 0.239 0.968
Sc has 9 H at 1.96–2.28 Å; Ti has 8 H at 1.79–1.98 Å; Si has 4 H at 1.47–1.49 Å; H–H contacts of 0.74 Å; Ti–Ti contacts of 2.85 Å.

The lowest states of the two searches for ScTiSi2H15, in the potential:
group  atoms  Å³/atom  meV/atom
P1        38    11.05       0.0
P1        38    11.60       1.5
P1        38    12.10       3.1
P1        38    12.10       3.6
P1        38    12.24       3.6
P1        38    11.47       4.3
P1        38    11.51       4.3
P1        38    11.48       4.4
P1        38    11.83       4.8
P1        38    12.04       5.3
P1        38    10.90       8.0
P1        38    12.14       8.0

The lowest of them:
P1; a 5.264, b 6.283, c 12.978, α 90.7, β 101.6, γ 92.2
Sc 0.288 0.892 0.482
Sc 0.306 0.394 0.517
Ti 0.797 0.121 0.483
Ti 0.814 0.623 0.516
Si 0.572 0.197 0.947
Si 0.660 0.530 0.691
Si 0.466 0.020 0.308
Si 0.003 0.720 0.053
H 0.142 0.563 0.124
H 0.332 0.198 0.250
H 0.395 0.394 0.672
H 0.543 0.994 0.887
H 0.633 0.380 0.449
H 0.889 0.858 0.432
H 0.958 0.363 0.567
H 0.681 0.884 0.550
H 0.991 0.977 0.807
H 0.651 0.475 0.201
H 0.483 0.166 0.047
H 0.589 0.709 0.753
H 0.551 0.873 0.233
H 0.723 0.664 0.028
H 0.085 0.038 0.576
H 0.011 0.536 0.423
H 0.463 0.635 0.447
H 0.175 0.665 0.572
H 0.102 0.159 0.427
H 0.515 0.139 0.552
H 0.042 0.934 0.103
H 0.221 0.882 0.326
H 0.820 0.383 0.762
H 0.415 0.359 0.885
H 0.768 0.482 0.244
H 0.758 0.140 0.346
H 0.912 0.652 0.654
H 0.041 0.026 0.763
H 0.848 0.268 0.970
H 0.104 0.724 0.954
Sc has 8 H at 1.97–2.08 Å; Ti has 8 H at 1.76–1.93 Å; Si has 4 H at 1.48–1.67 Å; H–H contacts of 0.74 Å.

The lowest states of the two searches for ScTi2SiH15, in the potential:
group  atoms  Å³/atom  meV/atom
P1        57    10.34       0.0
P1        57    10.25       0.8
P1        57    10.25       0.9
P1        38    10.57       1.4
P1        38    10.54       1.4
P1        57    10.36       1.7
P1        57    10.24       1.9
P1        38    10.88       2.2
P1        38    10.55      10.8
P1        38    10.79      10.9
P1        38    11.33      11.4
P1        38    10.50      11.5

The lowest of them:
P1; a 5.430, b 5.430, c 23.096, α 91.9, β 90.1, γ 120.0
Sc 0.204 0.202 0.515
Sc 0.537 0.868 0.515
Sc 0.870 0.535 0.515
Ti 0.206 0.226 0.752
Ti 0.544 0.554 0.641
Ti 0.561 0.934 0.753
Ti 0.887 0.225 0.640
Ti 0.914 0.581 0.753
Ti 0.216 0.897 0.640
Si 0.839 0.866 0.834
Si 0.299 0.596 0.834
Si 0.569 0.326 0.834
H 0.542 0.544 0.560
H 0.589 0.347 0.358
H 0.244 0.324 0.221
H 0.627 0.688 0.125
H 0.198 0.279 0.008
H 0.538 0.575 0.102
H 0.976 0.956 0.335
H 0.328 0.296 0.242
H 0.870 0.867 0.511
H 0.531 0.526 0.468
H 0.214 0.221 0.613
H 0.553 0.571 0.726
H 0.868 0.875 0.618
H 0.307 0.304 0.986
H 0.922 0.954 0.896
H 0.873 0.210 0.559
H 0.927 0.024 0.357
H 0.588 0.993 0.218
H 0.953 0.362 0.125
H 0.536 0.959 0.008
H 0.880 0.237 0.104
H 0.306 0.614 0.337
H 0.650 0.961 0.244
H 0.203 0.534 0.511
H 0.866 0.193 0.468
H 0.558 0.222 0.618
H 0.894 0.242 0.723
H 0.214 0.566 0.618
H 0.636 0.958 0.986
H 0.229 0.608 0.896
H 0.208 0.876 0.559
H 0.264 0.695 0.357
H 0.896 0.641 0.223
H 0.275 0.023 0.126
H 0.872 0.618 0.010
H 0.223 0.909 0.103
H 0.651 0.301 0.334
H 0.011 0.647 0.241
H 0.536 0.200 0.510
H 0.198 0.859 0.468
H 0.886 0.564 0.670
H 0.225 0.911 0.723
H 0.552 0.898 0.670
H 0.965 0.632 0.986
H 0.576 0.261 0.896
Sc has 9 H at 1.81–2.12 Å; Ti has 3 to 8 H at 1.85–2.02 Å; Si has 1 H at 1.48 Å; H–H contacts of 0.74 Å; Ti–Si contacts of 2.56 Å; Ti–Ti contacts of 3.04 Å.

The lowest states of the two searches for ScTi2Si3H23, in the potential:
group  atoms  Å³/atom  meV/atom
P1        58    11.83       0.0
P1        58    11.86       4.1
P1        58    11.92       6.4
P1        58    11.88       7.7
P1        58    11.85       7.9
P1        58    11.91       9.4
P1        58    10.40      27.2
P1        58    10.28      27.8
P1        58    10.82      28.2
P1        58    10.50      28.2
P1        58    10.13      30.2
P1        58    10.55      31.3

The lowest of them:
P1; a 4.938, b 5.101, c 28.405, α 86.2, β 89.2, γ 74.0
Sc 0.879 0.593 0.402
Sc 0.525 0.369 0.601
Ti 0.006 0.285 0.514
Ti 0.409 0.672 0.494
Ti 0.877 0.762 0.579
Ti 0.530 0.203 0.427
Si 0.542 0.149 0.517
Si 0.805 0.972 0.949
Si 0.249 0.380 0.045
Si 0.100 0.025 0.427
Si 0.326 0.933 0.575
Si 0.879 0.802 0.484
H 0.564 0.635 0.129
H 0.721 0.921 0.216
H 0.011 0.945 0.130
H 0.627 0.002 0.234
H 0.501 0.186 0.675
H 0.802 0.181 0.825
H 0.691 0.295 0.835
H 0.134 0.395 0.874
H 0.483 0.521 0.267
H 0.840 0.745 0.325
H 0.501 0.567 0.433
H 0.047 0.384 0.186
H 0.124 0.501 0.765
H 0.584 0.700 0.734
H 0.397 0.901 0.834
H 0.009 0.008 0.706
H 0.996 0.077 0.729
H 0.331 0.827 0.818
H 0.652 0.681 0.711
H 0.248 0.397 0.776
H 0.116 0.414 0.207
H 0.187 0.082 0.307
H 0.939 0.604 0.322
H 0.482 0.450 0.291
H 0.113 0.859 0.384
H 0.112 0.100 0.284
H 0.253 0.357 0.382
H 0.591 0.944 0.384
H 0.158 0.601 0.621
H 0.810 0.018 0.623
H 0.737 0.603 0.629
H 0.883 0.407 0.572
H 0.709 0.325 0.378
H 0.209 0.519 0.544
H 0.773 0.877 0.998
H 0.009 0.510 0.075
H 0.404 0.580 0.030
H 0.107 0.900 0.936
H 0.143 0.283 0.003
H 0.873 0.045 0.124
H 0.495 0.557 0.146
H 0.654 0.840 0.917
H 0.233 0.425 0.891
H 0.687 0.271 0.943
H 0.370 0.306 0.675
H 0.439 0.145 0.072
Sc has 7 H at 1.95–2.27 Å; Ti has 2 to 5 H at 1.82–2.05 Å; Si has 1 to 5 H at 1.47–2.92 Å; H–H contacts of 0.74–0.76 Å; Ti–Si contacts of 2.53–2.57 Å. The count for Si includes H too distant to be bonded.

The lowest states of the two searches for ScTi3Si2H23, in the potential:
group  atoms  Å³/atom  meV/atom
P1        58    10.88       0.0
P1        58    11.09       1.5
P1        58    10.48       3.1
P1        58    10.56       3.8
P1        58    10.51       4.1
P1        58    10.85       4.3
P1        58    10.67      32.5
P1        58    10.60      32.8
P1        58    10.64      35.7
P1        58    10.72      39.1
P1        58    10.63      39.2
P1        58    10.63      39.2

The lowest of them:
P1; a 6.138, b 6.139, c 19.392, α 86.2, β 83.6, γ 60.3
Sc 0.577 0.658 0.054
Sc 0.094 0.140 0.054
Ti 0.468 0.484 0.905
Ti 0.963 0.989 0.905
Ti 0.457 0.979 0.909
Ti 0.961 0.481 0.903
Ti 0.580 0.140 0.044
Ti 0.090 0.647 0.032
Si 0.529 0.152 0.252
Si 0.351 0.279 0.810
Si 0.785 0.844 0.810
Si 0.690 0.282 0.153
H 0.413 0.991 0.107
H 0.922 0.991 0.006
H 0.807 0.818 0.734
H 0.368 0.815 0.713
H 0.968 0.958 0.809
H 0.828 0.525 0.381
H 0.591 0.563 0.163
H 0.968 0.185 0.163
H 0.580 0.224 0.317
H 0.779 0.810 0.083
H 0.644 0.877 0.249
H 0.346 0.279 0.734
H 0.022 0.517 0.811
H 0.465 0.461 0.809
H 0.651 0.111 0.590
H 0.067 0.644 0.604
H 0.914 0.279 0.707
H 0.718 0.549 0.540
H 0.283 0.040 0.403
H 0.229 0.520 0.455
H 0.345 0.438 0.433
H 0.333 0.905 0.397
H 0.836 0.995 0.433
H 0.802 0.362 0.688
H 0.185 0.522 0.600
H 0.595 0.052 0.615
H 0.834 0.460 0.350
H 0.187 0.821 0.267
H 0.126 0.757 0.289
H 0.140 0.067 0.537
H 0.123 0.111 0.573
H 0.333 0.793 0.679
H 0.311 0.820 0.866
H 0.114 0.154 0.944
H 0.810 0.320 0.865
H 0.434 0.983 0.004
H 0.239 0.351 0.083
H 0.441 0.471 0.006
H 0.928 0.478 0.008
H 0.214 0.787 0.088
H 0.254 0.269 0.249
H 0.616 0.148 0.943
H 0.118 0.648 0.935
H 0.622 0.646 0.944
H 0.582 0.621 0.534
H 0.757 0.966 0.460
Sc has 8 H at 1.97–2.16 Å; Ti has 5 to 7 H at 1.81–2.02 Å; Si has 2 or 3 H at 1.48–1.59 Å; H–H contacts of 0.74 Å; Ti–Si contacts of 2.47 Å; Ti–Ti contacts of 3.01–3.04 Å.
